# More states and competing phases in DFT: SrCuHg3Au2I12

DFT here is VASP in r²SCAN+rVV10.

S591, as DFT relaxed it:
P1; a 4.355, b 8.135, c 20.829, α 80.3, β 85.5, γ 80.9
Sr 0.956 0.548 0.013
Cu 0.468 0.660 0.861
Hg 0.376 0.806 0.359
Hg 0.603 0.207 0.189
Hg 0.093 0.472 0.525
Au 0.897 0.101 0.678
Au 0.604 0.933 0.786
I 0.015 0.866 0.465
I 0.484 0.014 0.608
I 0.398 0.855 0.948
I 0.019 0.122 0.093
I 0.408 0.578 0.129
I 0.537 0.358 0.927
I 0.843 0.740 0.273
I 0.157 0.192 0.777
I 0.541 0.383 0.437
I 0.682 0.497 0.626
I 0.171 0.207 0.288
I 0.020 0.662 0.783
Sr has 7 I at 3.26–3.56 Å; Cu has 4 I at 2.57–2.79 Å; Hg has 2 or 3 I at 2.66–3.08 Å; Au has 2 or 3 I at 2.63–2.89 Å.

The relaxation of S591 on the coarser k-mesh, printed by the script:
step   energy/eV  volume/Å³  force/(eV/Å)  pressure/GPa  cycles
   1  -575.99765    695.991         0.289         0.923      23
   2  -576.01743    709.998        0.2944         0.607      22
   3  -576.06918    714.126        0.0769          0.05      23
   4  -576.07605    712.442         0.052         0.037      17
   5  -576.08069    714.978        0.0171         0.045      18
   6  -576.08014    717.489        0.0221        -0.027      17
   7  -576.08089    717.053        0.0255         0.006      23
   8  -576.07518    722.136        0.0421        -0.077      17
   9   -576.0799    718.794        0.0162        -0.055      18
  10  -576.08071     717.19        0.0143         0.013      17

VASP's OSZICAR for S591, on the final 8×4×2 k-mesh:
       N       E                     dE             d eps       ncg     rms          rms(c)
DAV:   1    -0.578798356125E+03   -0.57880E+03   -0.11461E+01 14520   0.426E+01    0.217E+01
DAV:   2    -0.593333423886E+03   -0.14535E+02   -0.30846E+02 14920   0.792E+01    0.831E+01
DAV:   3    -0.589971951550E+03    0.33615E+01   -0.18127E+01 15656   0.157E+01    0.463E+01
DAV:   4    -0.579009996842E+03    0.10962E+02   -0.11751E+01 16008   0.267E+01    0.159E+01
DAV:   5    -0.575878829033E+03    0.31312E+01   -0.18441E+01 16184   0.248E+01    0.665E+00
DAV:   6    -0.576224990699E+03   -0.34616E+00   -0.34176E+00 16192   0.892E+00    0.662E+00
DAV:   7    -0.576083110927E+03    0.14188E+00   -0.13477E+00 13376   0.915E+00    0.366E+00
DAV:   8    -0.576084998642E+03   -0.18877E-02   -0.20096E-01 15376   0.255E+00    0.309E+00
DAV:   9    -0.576081577159E+03    0.34215E-02   -0.44532E-02 13480   0.161E+00    0.198E+00
DAV:  10    -0.576082024271E+03   -0.44711E-03   -0.13667E-02 17064   0.568E-01    0.131E+00
DAV:  11    -0.576083197794E+03   -0.11735E-02   -0.52012E-03 13464   0.730E-01    0.890E-01
DAV:  12    -0.576081864422E+03    0.13334E-02   -0.21189E-03 13632   0.567E-01    0.696E-01
DAV:  13    -0.576081532969E+03    0.33145E-03   -0.11180E-03 15488   0.307E-01    0.533E-01
DAV:  14    -0.576081502099E+03    0.30870E-04   -0.35325E-04 14160   0.892E-02    0.433E-01
DAV:  15    -0.576081491282E+03    0.10817E-04   -0.27360E-05  9248   0.404E-02    0.417E-01
DAV:  16    -0.576081475617E+03    0.15664E-04   -0.11344E-05  6816   0.296E-02    0.370E-01
DAV:  17    -0.576081452114E+03    0.23503E-04   -0.48602E-05 10064   0.421E-02    0.253E-01
DAV:  18    -0.576081446379E+03    0.57354E-05   -0.35992E-05  9616   0.399E-02    0.187E-01
DAV:  19    -0.576081445905E+03    0.47432E-06   -0.15267E-05  7336   0.328E-02
   1 F= -.57608145E+03 E0= -.57606908E+03  d E =-.247220E-01

S3, as DFT relaxed it:
P1; a 4.433, b 15.617, c 21.124, α 98.3, β 92.6, γ 92.3
Sr 0.402 0.830 0.137
Sr 0.918 0.522 0.684
Cu 0.933 0.984 0.208
Cu 0.443 0.543 0.814
Hg 0.093 0.896 0.647
Hg 0.482 0.090 0.377
Hg 0.803 0.108 0.800
Hg 0.967 0.691 0.459
Hg 0.903 0.724 0.937
Hg 0.322 0.298 0.532
Au 0.178 0.236 0.976
Au 0.650 0.548 0.298
Au 0.572 0.363 0.149
Au 0.108 0.455 0.222
I 0.517 0.947 0.572
I 0.973 0.014 0.430
I 0.913 0.959 0.084
I 0.107 0.076 0.912
I 0.845 0.299 0.887
I 0.867 0.684 0.067
I 0.418 0.395 0.745
I 0.372 0.601 0.201
I 0.847 0.228 0.591
I 0.450 0.764 0.401
I 0.329 0.136 0.721
I 0.923 0.839 0.253
I 0.386 0.482 0.563
I 0.910 0.511 0.402
I 0.274 0.394 0.045
I 0.965 0.552 0.884
I 0.425 0.834 0.924
I 0.515 0.165 0.059
I 0.860 0.902 0.764
I 0.452 0.072 0.241
I 0.915 0.707 0.591
I 0.419 0.273 0.401
I 0.448 0.667 0.746
I 0.887 0.303 0.240
Sr has 6 or 7 I at 3.28–3.72 Å; Cu has 4 I at 2.56–2.68 Å; Hg has 4 I at 2.69–3.21 Å; Au has 2 or 4 I at 2.58–2.68 Å.

The relaxation of S3 on the coarser k-mesh, printed by the script:
step    energy/eV  volume/Å³  force/(eV/Å)  pressure/GPa  cycles
   1  -1151.58586   1402.562        0.2937         0.926     168
   2  -1151.63479   1430.794        0.2872         0.783      17
   3   -1151.7442    1464.55        0.1506         0.197      20
   4  -1151.78279   1442.814        0.0798         0.016      18
   5  -1151.78924   1459.388        0.0572        -0.132      24
   6  -1151.79718   1455.499        0.0451        -0.078      23
   7  -1151.80207    1447.67        0.0697         0.008      21
   8  -1151.80525   1445.167        0.1646        -0.012      18
   9  -1151.80626   1450.407        0.0468         0.047      19
  10  -1151.80559   1460.912        0.0895        -0.204      20
  11  -1151.80837   1455.701        0.0479        -0.079      16
  12  -1151.80837   1455.701        0.0372        -0.086      18
  13  -1151.80105   1426.767        0.0429         0.177      14
  14  -1151.81607   1444.455        0.0181             0       5
  15  -1151.81932   1439.547        0.0684        -0.037      15
  16  -1151.81525   1431.499        0.0911         0.069      16
  17  -1151.81958   1437.322        0.0512         0.083      16
  18  -1151.81874   1448.904        0.1205         0.069      17
  19  -1151.80954   1460.486        0.1188        -0.124      21
  20  -1151.82127    1448.26        0.0585        -0.035      19
  21  -1151.82286   1443.977        0.0286        -0.041      21

VASP's OSZICAR for S3, on the final 5×2×1 k-mesh:
       N       E                     dE             d eps       ncg     rms          rms(c)
DAV:   1    -0.115223669989E+04   -0.11522E+04   -0.10148E+01  4275   0.118E+01    0.156E+01
DAV:   2    -0.115212942048E+04    0.10728E+00   -0.16963E+00  5025   0.102E+01    0.102E+01
DAV:   3    -0.115213941723E+04   -0.99968E-02   -0.78383E-01  5265   0.713E+00    0.437E+00
DAV:   4    -0.115212544137E+04    0.13976E-01   -0.39199E-01  4395   0.553E+00    0.158E+00
DAV:   5    -0.115211898083E+04    0.64605E-02   -0.11013E-01  4920   0.240E+00    0.606E-01
DAV:   6    -0.115212053142E+04   -0.15506E-02   -0.23690E-02  5190   0.633E-01    0.456E-01
DAV:   7    -0.115212051005E+04    0.21366E-04   -0.26860E-03  4860   0.331E-01    0.313E-01
DAV:   8    -0.115212063336E+04   -0.12331E-03   -0.18737E-03  4845   0.253E-01    0.133E-01
DAV:   9    -0.115212054265E+04    0.90705E-04   -0.55375E-04  4290   0.216E-01    0.501E-02
DAV:  10    -0.115212054968E+04   -0.70299E-05   -0.23282E-04  4485   0.496E-02    0.473E-02
DAV:  11    -0.115212054871E+04    0.97773E-06   -0.67122E-06  2115   0.217E-02
   1 F= -.11521205E+04 E0= -.11521205E+04  d E =-.751371E-21

S6, as DFT relaxed it:
P1; a 4.448, b 15.119, c 21.616, α 82.1, β 87.2, γ 87.4
Sr 0.498 0.799 0.865
Sr 0.110 0.524 0.325
Cu 0.002 0.972 0.798
Cu 0.611 0.521 0.195
Hg 0.850 0.233 0.991
Hg 0.526 0.613 0.646
Hg 0.202 0.945 0.358
Hg 0.524 0.100 0.636
Hg 0.979 0.674 0.054
Hg 0.604 0.324 0.486
Au 0.774 0.369 0.878
Au 0.293 0.443 0.794
Au 0.028 0.078 0.178
Au 0.836 0.760 0.495
I 0.652 0.995 0.427
I 0.055 0.026 0.581
I 0.961 0.933 0.918
I 0.778 0.014 0.087
I 0.994 0.243 0.119
I 0.013 0.644 0.926
I 0.635 0.383 0.279
I 0.575 0.591 0.779
I 0.129 0.248 0.430
I 0.520 0.791 0.593
I 0.284 0.141 0.270
I 0.022 0.824 0.750
I 0.591 0.511 0.445
I 0.057 0.516 0.609
I 0.564 0.416 0.983
I 0.131 0.512 0.127
I 0.468 0.787 0.065
I 0.371 0.151 0.941
I 0.039 0.913 0.238
I 0.494 0.064 0.768
I 0.161 0.741 0.396
I 0.569 0.289 0.616
I 0.609 0.663 0.250
I 0.004 0.301 0.781
Sr has 7 I at 3.30–3.85 Å; Cu has 4 I at 2.57–2.68 Å; Hg has 4 or 5 I at 2.76–3.31 Å; Au has 2 or 4 I at 2.56–2.65 Å.

The relaxation of S6 on the coarser k-mesh, printed by the script:
step    energy/eV  volume/Å³  force/(eV/Å)  pressure/GPa  cycles
   1  -1151.57613   1388.242        0.2853             1      64
   2  -1151.63183   1416.179        0.2879         0.751      16
   3  -1151.76284   1431.737        0.0975         0.169      27
   4  -1151.77981    1431.36        0.1208        -0.071      21
   5  -1151.70484   1429.318        0.2082        -0.229      18
   6  -1151.77354   1433.501        0.0674        -0.134      97
   7  -1151.77951   1431.844        0.0421        -0.047      19
   8  -1151.78266   1437.076        0.0227        -0.033      17

VASP's OSZICAR for S6, on the final 5×2×1 k-mesh:
DAV:  55    -0.115239691338E+04    0.10530E+00   -0.17052E-01  5336   0.262E+00    0.117E+01
DAV:  56    -0.115213783909E+04    0.25907E+00   -0.15287E+00  4784   0.669E+00    0.971E+00
DAV:  57    -0.115221212280E+04   -0.74284E-01   -0.52372E-01  5504   0.221E+00    0.113E+01
DAV:  58    -0.115219367777E+04    0.18445E-01   -0.31561E-02  5456   0.786E-01    0.114E+01
DAV:  59    -0.115219281614E+04    0.86163E-03   -0.21826E-02  5568   0.688E-01    0.114E+01
DAV:  60    -0.115216670674E+04    0.26109E-01   -0.28416E-02  5304   0.121E+00    0.894E+00
DAV:  61    -0.115213060867E+04    0.36098E-01   -0.85732E-02  5296   0.224E+00    0.600E+00
DAV:  62    -0.115217229674E+04   -0.41688E-01   -0.43366E-01  5312   0.536E+00    0.747E+00
DAV:  63    -0.115219725512E+04   -0.24958E-01   -0.24237E-01  4752   0.152E+00    0.786E+00
DAV:  64    -0.115218896444E+04    0.82907E-02   -0.14349E-02  5168   0.704E-01    0.760E+00
DAV:  65    -0.115219181328E+04   -0.28488E-02   -0.39576E-03  5072   0.273E-01    0.763E+00
DAV:  66    -0.115217598074E+04    0.15833E-01   -0.11365E-02  4992   0.671E-01    0.712E+00
DAV:  67    -0.115215726643E+04    0.18714E-01   -0.96186E-02  5360   0.165E+00    0.606E+00
DAV:  68    -0.115215582505E+04    0.14414E-02   -0.21031E-02  5040   0.513E-01    0.568E+00
DAV:  69    -0.115215647412E+04   -0.64907E-03   -0.18476E-03  4768   0.214E-01    0.568E+00
DAV:  70    -0.115214599826E+04    0.10476E-01   -0.30417E-03  5336   0.510E-01    0.512E+00
DAV:  71    -0.115213197506E+04    0.14023E-01   -0.56979E-02  5576   0.187E+00    0.408E+00
DAV:  72    -0.115211674389E+04    0.15231E-01   -0.86380E-02  5216   0.196E+00    0.323E+00
DAV:  73    -0.115210604304E+04    0.10701E-01   -0.52341E-02  5328   0.151E+00    0.261E+00
DAV:  74    -0.115210000097E+04    0.60421E-02   -0.26363E-02  5384   0.846E-01    0.244E+00
DAV:  75    -0.115209562436E+04    0.43766E-02   -0.10500E-02  5088   0.719E-01    0.210E+00
DAV:  76    -0.115209261828E+04    0.30061E-02   -0.11794E-02  5400   0.625E-01    0.184E+00
DAV:  77    -0.115209443740E+04   -0.18191E-02   -0.15297E-02  5216   0.106E+00    0.188E+00
DAV:  78    -0.115209535450E+04   -0.91710E-03   -0.13447E-02  5536   0.508E-01    0.188E+00
DAV:  79    -0.115209503552E+04    0.31898E-03   -0.87254E-03  5168   0.718E-01    0.180E+00
DAV:  80    -0.115209855142E+04   -0.35159E-02   -0.91639E-03  5256   0.560E-01    0.168E+00
DAV:  81    -0.115210207198E+04   -0.35206E-02   -0.54649E-03  5272   0.475E-01    0.164E+00
DAV:  82    -0.115210326772E+04   -0.11957E-02   -0.13011E-02  5096   0.113E+00    0.185E+00
DAV:  83    -0.115210380301E+04   -0.53529E-03   -0.11346E-02  4504   0.263E-01    0.201E+00
DAV:  84    -0.115210260915E+04    0.11939E-02   -0.90207E-03  4992   0.938E-01    0.196E+00
DAV:  85    -0.115212035343E+04   -0.17744E-01   -0.25755E-02  5272   0.180E+00    0.157E+00
DAV:  86    -0.115212805542E+04   -0.77020E-02   -0.23568E-02  5288   0.521E-01    0.173E+00
DAV:  87    -0.115213896916E+04   -0.10914E-01   -0.34578E-03  5296   0.658E-01    0.187E+00
DAV:  88    -0.115214483456E+04   -0.58654E-02   -0.59765E-03  5272   0.452E-01    0.203E+00
DAV:  89    -0.115214231466E+04    0.25199E-02   -0.29160E-03  4552   0.320E-01    0.209E+00
DAV:  90    -0.115213969350E+04    0.26212E-02   -0.23533E-03  5192   0.461E-01    0.207E+00
DAV:  91    -0.115213837193E+04    0.13216E-02   -0.13354E-03  4712   0.200E-01    0.206E+00
DAV:  92    -0.115215045150E+04   -0.12080E-01   -0.74349E-03  5304   0.755E-01    0.214E+00
DAV:  93    -0.115215131081E+04   -0.85931E-03   -0.72857E-03  5400   0.321E-01    0.229E+00
DAV:  94    -0.115214409310E+04    0.72177E-02   -0.17448E-03  4560   0.377E-01    0.231E+00
DAV:  95    -0.115212319153E+04    0.20902E-01   -0.10647E-02  5240   0.102E+00    0.211E+00
DAV:  96    -0.115211925629E+04    0.39352E-02   -0.17057E-02  5512   0.519E-01    0.187E+00
DAV:  97    -0.115208910292E+04    0.30153E-01   -0.16864E-02  5080   0.218E+00    0.124E+00
DAV:  98    -0.115208733239E+04    0.17705E-02   -0.57993E-02  5584   0.104E+00    0.102E+00
DAV:  99    -0.115208776394E+04   -0.43155E-03   -0.67174E-03  4544   0.317E-01    0.914E-01
DAV: 100    -0.115208781835E+04   -0.54408E-04   -0.74178E-04  4728   0.178E-01    0.865E-01
DAV: 101    -0.115208744272E+04    0.37563E-03   -0.69196E-04  4848   0.148E-01    0.809E-01
DAV: 102    -0.115208600676E+04    0.14360E-02   -0.12274E-03  5520   0.255E-01    0.701E-01
DAV: 103    -0.115208558928E+04    0.41748E-03   -0.21118E-03  5160   0.249E-01    0.622E-01
DAV: 104    -0.115208542779E+04    0.16150E-03   -0.10823E-03  5368   0.308E-01    0.608E-01
DAV: 105    -0.115208507104E+04    0.35674E-03   -0.21162E-03  5048   0.474E-01    0.573E-01
DAV: 106    -0.115208478808E+04    0.28296E-03   -0.28420E-03  4928   0.372E-01    0.459E-01
DAV: 107    -0.115208478868E+04   -0.60190E-06   -0.90996E-04  4760   0.166E-01    0.411E-01
DAV: 108    -0.115208486539E+04   -0.76707E-04   -0.26559E-04  4288   0.789E-02    0.393E-01
DAV: 109    -0.115208484662E+04    0.18774E-04   -0.23633E-05  2528   0.339E-02    0.387E-01
DAV: 110    -0.115208480467E+04    0.41949E-04   -0.36449E-05  2944   0.736E-02    0.363E-01
DAV: 111    -0.115208475701E+04    0.47662E-04   -0.21288E-04  4512   0.847E-02    0.336E-01
DAV: 112    -0.115208491973E+04   -0.16273E-03   -0.15020E-04  4168   0.107E-01    0.328E-01
DAV: 113    -0.115208492057E+04   -0.83791E-06   -0.73893E-05  3536   0.346E-02
   1 F= -.11520849E+04 E0= -.11520849E+04  d E =-.134219E-22

S8, as DFT relaxed it:
P1; a 4.438, b 15.289, c 21.394, α 83.9, β 89.5, γ 89.8
Sr 0.536 0.184 0.137
Sr 0.029 0.475 0.682
Cu 0.039 0.022 0.206
Cu 0.523 0.458 0.810
Hg 0.008 0.102 0.639
Hg 0.530 0.907 0.369
Hg 0.069 0.908 0.801
Hg 0.967 0.301 0.459
Hg 0.015 0.283 0.941
Hg 0.540 0.704 0.532
Au 0.798 0.759 0.972
Au 0.322 0.436 0.314
Au 0.876 0.641 0.136
Au 0.371 0.565 0.210
I 0.525 0.042 0.572
I 0.025 0.985 0.423
I 0.038 0.048 0.084
I 0.814 0.926 0.921
I 0.129 0.709 0.878
I 0.041 0.331 0.068
I 0.519 0.606 0.743
I 0.623 0.408 0.213
I 0.033 0.778 0.590
I 0.491 0.221 0.404
I 0.550 0.866 0.728
I 0.033 0.172 0.251
I 0.538 0.517 0.564
I 0.003 0.480 0.407
I 0.779 0.594 0.025
I 0.019 0.452 0.879
I 0.520 0.172 0.927
I 0.461 0.813 0.064
I 0.054 0.103 0.766
I 0.540 0.933 0.236
I 0.066 0.290 0.588
I 0.518 0.721 0.400
I 0.531 0.330 0.742
I 0.051 0.701 0.240
Sr has 6 or 7 I at 3.29–3.64 Å; Cu has 4 I at 2.56–2.66 Å; Hg has 4 I at 2.74–2.99 Å; Au has 2 or 4 I at 2.58–2.66 Å.

The relaxation of S8 on the coarser k-mesh, printed by the script:
step    energy/eV  volume/Å³  force/(eV/Å)  pressure/GPa  cycles
   1  -1151.56905   1398.014         0.335         1.036       5
   2   -1151.6189   1426.151        0.3277         0.744      17
   3  -1151.75339   1437.969        0.0938         0.151      40
   4  -1151.76625   1436.846        0.0526        -0.004      20
   5  -1151.77116   1437.169         0.043         0.032      18
   6    -1151.773    1440.82        0.0741         0.101      22
   7  -1151.76802   1454.581         0.042        -0.099      20
   8  -1151.77493    1446.41        0.0405        -0.148      19
   9  -1151.71941   1412.374        0.2328         0.162      26
  10  -1151.77488    1446.41        0.0173        -0.038      11
  11  -1151.75609   1417.661        0.0247         0.202      16
  12  -1151.77626   1443.513        0.0137        -0.005      17

VASP's OSZICAR for S8, on the final 5×2×1 k-mesh:
       N       E                     dE             d eps       ncg     rms          rms(c)
DAV:   1    -0.115220470903E+04   -0.11522E+04   -0.10441E+01  4155   0.120E+01    0.165E+01
DAV:   2    -0.115209437416E+04    0.11033E+00   -0.19370E+00  4695   0.129E+01    0.103E+01
DAV:   3    -0.115213936871E+04   -0.44995E-01   -0.14100E+00  4995   0.886E+00    0.510E+00
DAV:   4    -0.115207286375E+04    0.66505E-01   -0.40961E-01  4365   0.608E+00    0.157E+00
DAV:   5    -0.115208543559E+04   -0.12572E-01   -0.19722E-01  5370   0.213E+00    0.107E+00
DAV:   6    -0.115207921087E+04    0.62247E-02   -0.51240E-02  4635   0.152E+00    0.659E-01
DAV:   7    -0.115208110217E+04   -0.18913E-02   -0.12974E-02  4440   0.889E-01    0.478E-01
DAV:   8    -0.115208008167E+04    0.10205E-02   -0.16532E-02  4140   0.925E-01    0.177E-01
DAV:   9    -0.115208028309E+04   -0.20143E-03   -0.58971E-03  4350   0.423E-01    0.103E-01
DAV:  10    -0.115208037097E+04   -0.87874E-04   -0.98455E-04  4185   0.918E-02    0.100E-01
DAV:  11    -0.115208040671E+04   -0.35741E-04   -0.57132E-05  2880   0.360E-02    0.113E-01
DAV:  12    -0.115208029613E+04    0.11058E-03   -0.13994E-04  3435   0.904E-02    0.813E-02
DAV:  13    -0.115208027240E+04    0.23728E-04   -0.49675E-04  4065   0.124E-01    0.872E-02
DAV:  14    -0.115208028497E+04   -0.12565E-04   -0.20763E-04  3915   0.422E-02    0.779E-02
DAV:  15    -0.115208029657E+04   -0.11605E-04   -0.10880E-05  2280   0.219E-02    0.858E-02
DAV:  16    -0.115208027897E+04    0.17600E-04   -0.20550E-05  2355   0.373E-02    0.614E-02
DAV:  17    -0.115208026388E+04    0.15097E-04   -0.50312E-05  3090   0.445E-02    0.311E-02
DAV:  18    -0.115208026866E+04   -0.47821E-05   -0.69238E-05  3495   0.319E-02
   1 F= -.11520803E+04 E0= -.11520803E+04  d E =-.773961E-19

AuI, as DFT relaxed it:
P42/ncm (origin choice 1); a 4.281, b 4.281, c 14.079, α 90.0, β 90.0, γ 90.0
Au 4c 0.750 0.250 0.750
I 4e 0.000 0.500 0.598
Au has 2 I at 2.63 Å.

The relaxation of AuI on the coarser k-mesh, printed by the script:
step   energy/eV  volume/Å³  force/(eV/Å)  pressure/GPa  cycles
   1   -295.3525    266.469         0.165         -0.93      10
   2  -295.36241    261.173        0.1796        -0.712      18
   3  -295.37021     257.15         0.012         0.081      12
   4  -295.37051    258.059        0.0018        -0.002      13

VASP's OSZICAR for AuI, on the final 6×6×2 k-mesh:
       N       E                     dE             d eps       ncg     rms          rms(c)
DAV:   1    -0.295390004884E+03   -0.29539E+03   -0.20108E+00  3640   0.146E+01    0.638E+00
DAV:   2    -0.295388301726E+03    0.17032E-02   -0.15031E-01  5016   0.418E+00    0.436E+00
DAV:   3    -0.295387707555E+03    0.59417E-03   -0.46875E-02  4512   0.164E+00    0.613E-01
DAV:   4    -0.295385499204E+03    0.22084E-02   -0.72438E-03  4816   0.103E+00    0.236E-01
DAV:   5    -0.295385491984E+03    0.72196E-05   -0.12134E-03  4560   0.231E-01    0.105E-01
DAV:   6    -0.295385511250E+03   -0.19266E-04   -0.82692E-05  4464   0.123E-01    0.484E-02
DAV:   7    -0.295385515452E+03   -0.42027E-05   -0.13391E-05  3144   0.311E-02    0.171E-02
DAV:   8    -0.295385516228E+03   -0.77525E-06   -0.53802E-06  2256   0.213E-02
   1 F= -.29538552E+03 E0= -.29538552E+03  d E =-.122022E-17

Cu3I4, as DFT relaxed it:
P-43m; a 5.887, b 5.887, c 5.887, α 90.0, β 90.0, γ 90.0
Cu 3d 0.000 0.000 0.500
I 4e 0.744 0.256 0.744
Cu has 4 I at 2.57 Å.

The relaxation of Cu3I4 on the coarser k-mesh, printed by the script:
step   energy/eV  volume/Å³  force/(eV/Å)  pressure/GPa  cycles
   1  -130.53468    208.903        0.0394        -0.862      10
   2  -130.54547    204.753        0.0436        -0.208      15
   3  -130.54702    204.232        0.0066         -0.08      14
   4  -130.54666    203.695         0.005         0.114      14
   5  -130.54696    204.019        0.0005        -0.028      15

VASP's OSZICAR for Cu3I4, on the final 6×6×6 k-mesh:
       N       E                     dE             d eps       ncg     rms          rms(c)
DAV:   1    -0.130785783955E+03   -0.13079E+03   -0.31794E+00  2416   0.184E+01    0.555E+00
DAV:   2    -0.130654180520E+03    0.13160E+00   -0.30547E+00  2304   0.344E+01    0.422E+00
DAV:   3    -0.130548096878E+03    0.10608E+00   -0.52748E-01  2452   0.126E+01    0.105E+00
DAV:   4    -0.130551558267E+03   -0.34614E-02   -0.36387E-02  2964   0.221E+00    0.374E-01
DAV:   5    -0.130550419279E+03    0.11390E-02   -0.64661E-03  2424   0.137E+00    0.112E-01
DAV:   6    -0.130550487558E+03   -0.68279E-04   -0.54419E-04  2304   0.147E-01    0.739E-02
DAV:   7    -0.130550485426E+03    0.21323E-05   -0.12247E-05  2292   0.300E-02    0.398E-02
DAV:   8    -0.130550478879E+03    0.65469E-05   -0.38667E-05  2288   0.107E-01    0.675E-03
DAV:   9    -0.130550479921E+03   -0.10421E-05   -0.57714E-06  1484   0.165E-02
   1 F= -.13055048E+03 E0= -.13053840E+03  d E =-.241647E-01

SrAu2I8, as DFT relaxed it:
P-1; a 8.539, b 8.800, c 12.135, α 88.6, β 78.4, γ 74.6
Sr 2i 0.312 0.256 0.751
Au 1d 0.500 0.000 0.000
Au 1h 0.500 0.500 0.500
Au 1g 0.000 0.500 0.500
Au 1a 0.000 0.000 0.000
I 2i 0.220 0.909 0.812
I 2i 0.924 0.798 0.437
I 2i 0.416 0.813 0.502
I 2i 0.673 0.010 0.793
I 2i 0.428 0.497 0.298
I 2i 0.379 0.312 0.008
I 2i 0.057 0.596 0.690
I 2i 0.067 0.704 0.069
Sr has 8 I at 3.36–3.47 Å; Au has 4 I at 2.64–2.67 Å.

The relaxation of SrAu2I8 on the coarser k-mesh, printed by the script:
step   energy/eV  volume/Å³  force/(eV/Å)  pressure/GPa  cycles
   1  -638.47247    834.551        0.2857         1.144      10
   2  -638.50178    851.343         0.286         0.855      13
   3  -638.57856    855.615        0.1287         0.333      11
   4  -638.58875    859.853        0.0365        -0.055      11
   5   -638.5908    860.654        0.0129         -0.01      14

VASP's OSZICAR for SrAu2I8, on the final 3×3×2 k-mesh:
       N       E                     dE             d eps       ncg     rms          rms(c)
DAV:   1    -0.638875525103E+03   -0.63888E+03   -0.62692E+00  4080   0.249E+01    0.194E+01
DAV:   2    -0.638667456112E+03    0.20807E+00   -0.64528E-01  4656   0.106E+01    0.100E+01
DAV:   3    -0.638684593557E+03   -0.17137E-01   -0.35011E-01  4376   0.249E+00    0.193E+00
DAV:   4    -0.638679143288E+03    0.54503E-02   -0.39632E-02  4464   0.234E+00    0.115E+00
DAV:   5    -0.638679668946E+03   -0.52566E-03   -0.63114E-03  4344   0.668E-01    0.319E-01
DAV:   6    -0.638679639798E+03    0.29147E-04   -0.11324E-03  4368   0.157E-01    0.341E-01
DAV:   7    -0.638679650845E+03   -0.11047E-04   -0.20999E-04  4632   0.891E-02    0.304E-01
DAV:   8    -0.638679654179E+03   -0.33345E-05   -0.53933E-05  3448   0.354E-02
   1 F= -.63867965E+03 E0= -.63867965E+03  d E =-.262807E-31

CuAuI2, as DFT relaxed it:
C2/m; a 5.685, b 6.146, c 13.513, α 90.0, β 91.2, γ 90.0
Cu 4h 0.500 0.714 0.500
Au 2b 0.500 0.000 0.000
Au 2a 0.000 0.000 0.000
I 4i 0.727 0.000 0.620
I 4i 0.758 0.000 0.165
Cu has 4 I at 2.62–2.70 Å; Au has 2 I at 2.64 Å.

The relaxation of CuAuI2 on the coarser k-mesh, printed by the script:
step   energy/eV  volume/Å³  force/(eV/Å)  pressure/GPa  cycles
   1   -218.0533    230.726         0.324         0.478       9
   2  -218.05504    235.368         0.327         0.132      13
   3  -218.07086    235.314        0.1435        -0.024      17
   4  -218.07233    232.859        0.1558        -0.061      12
   5  -218.07993    234.177         0.026         0.193      11
   6  -218.07762    237.754         0.059         -0.25      13
   7  -218.08083    236.002        0.0065        -0.053      14

VASP's OSZICAR for CuAuI2, on the final 6×6×2 k-mesh:
       N       E                     dE             d eps       ncg     rms          rms(c)
DAV:   1    -0.218456252105E+03   -0.21846E+03   -0.34478E+00  4544   0.345E+01    0.636E+00
DAV:   2    -0.218214706135E+03    0.24155E+00   -0.36116E+00  4504   0.245E+01    0.521E+00
DAV:   3    -0.218108028092E+03    0.10668E+00   -0.59085E-01  4000   0.117E+01    0.283E+00
DAV:   4    -0.218116225336E+03   -0.81972E-02   -0.16748E-01  4808   0.412E+00    0.170E+00
DAV:   5    -0.218111404956E+03    0.48204E-02   -0.68234E-02  4584   0.430E+00    0.387E-01
DAV:   6    -0.218111067373E+03    0.33758E-03   -0.10047E-02  5136   0.134E+00    0.145E-01
DAV:   7    -0.218111109206E+03   -0.41833E-04   -0.13992E-03  4808   0.246E-01    0.125E-01
DAV:   8    -0.218111121948E+03   -0.12742E-04   -0.11508E-04  5200   0.199E-01    0.582E-02
DAV:   9    -0.218111105111E+03    0.16838E-04   -0.18239E-04  4696   0.128E-01    0.497E-02
DAV:  10    -0.218111102956E+03    0.21551E-05   -0.29414E-05  4256   0.406E-02    0.241E-02
DAV:  11    -0.218111102731E+03    0.22450E-06   -0.16897E-06  2256   0.201E-02
   1 F= -.21811110E+03 E0= -.21811110E+03  d E =-.231279E-18

CuAu2I4, as DFT relaxed it:
P-1; a 4.262, b 8.187, c 13.844, α 79.8, β 89.6, γ 88.1
Cu 2i 0.251 0.067 0.740
Au 2i 0.500 0.339 0.630
Au 1a 0.000 0.000 0.000
Au 1g 0.000 0.500 0.500
I 2i 0.221 0.624 0.649
I 2i 0.905 0.735 0.138
I 2i 0.281 0.811 0.885
I 2i 0.242 0.955 0.372
Cu has 4 I at 2.61–2.67 Å; Au has 2 or 4 I at 2.61–2.67 Å.

The relaxation of CuAu2I4 on the coarser k-mesh, printed by the script:
step   energy/eV  volume/Å³  force/(eV/Å)  pressure/GPa  cycles
   1  -414.40721    465.119        0.3659          0.91      16
   2   -414.4121    474.479        0.3707         0.395      15
   3  -414.46596    471.979         0.033         0.014      14
   4  -414.46637    472.023        0.0266         0.097      14
   5   -414.4672    473.907        0.0171         -0.02      16
   6  -414.46709     475.13        0.0216         0.254      40
   7  -414.41608    481.748        0.1146        -0.131      18
   8  -414.46527    476.204        0.0299        -0.113      16
   9  -414.46683    475.662        0.0159         0.228      21
  10   -414.4628    478.399        0.0386        -0.078      21
  11  -414.46571    477.277        0.0181        -0.182      18
  12  -414.46651    476.617        0.0176        -0.115      25
  13  -414.46768    475.062        0.0097        -0.029      16

VASP's OSZICAR for CuAu2I4, on the final 6×3×2 k-mesh:
       N       E                     dE             d eps       ncg     rms          rms(c)
DAV:   1    -0.414721178300E+03   -0.41472E+03   -0.55504E+00  6368   0.171E+01    0.720E+00
DAV:   2    -0.414549936067E+03    0.17124E+00   -0.28162E+00  5272   0.274E+01    0.572E+00
DAV:   3    -0.414489830167E+03    0.60106E-01   -0.17394E+00  5944   0.122E+01    0.517E+00
DAV:   4    -0.414509374303E+03   -0.19544E-01   -0.11198E-01  6736   0.179E+00    0.551E+00
DAV:   5    -0.414501559411E+03    0.78149E-02   -0.38847E-02  7008   0.275E+00    0.446E+00
DAV:   6    -0.414500655299E+03    0.90411E-03   -0.77605E-02  7328   0.322E+00    0.231E+00
DAV:   7    -0.414493175380E+03    0.74799E-02   -0.21796E-02  6512   0.139E+00    0.171E+00
DAV:   8    -0.414489444683E+03    0.37307E-02   -0.75093E-03  7656   0.809E-01    0.141E+00
DAV:   9    -0.414489050380E+03    0.39430E-03   -0.10231E-03  7104   0.308E-01    0.120E+00
DAV:  10    -0.414486045973E+03    0.30044E-02   -0.36346E-03  7272   0.888E-01    0.712E-01
DAV:  11    -0.414485557851E+03    0.48812E-03   -0.30880E-03  7376   0.450E-01    0.537E-01
DAV:  12    -0.414485628123E+03   -0.70272E-04   -0.14772E-04  6208   0.131E-01    0.510E-01
DAV:  13    -0.414485289079E+03    0.33904E-03   -0.58297E-04  6944   0.373E-01    0.261E-01
DAV:  14    -0.414485279694E+03    0.93844E-05   -0.52540E-04  7320   0.182E-01    0.103E-01
DAV:  15    -0.414485284499E+03   -0.48052E-05   -0.34698E-05  5136   0.614E-02    0.460E-02
DAV:  16    -0.414485281267E+03    0.32324E-05   -0.70550E-06  2720   0.521E-02
   1 F= -.41448528E+03 E0= -.41448528E+03  d E =-.164505E-10

HgAuI3, as DFT relaxed it:
P1; a 4.374, b 13.174, c 14.710, α 116.6, β 92.5, γ 90.0
Hg 0.267 0.943 0.390
Hg 0.232 0.113 0.721
Hg 0.288 0.772 0.049
Hg 0.320 0.612 0.717
Au 0.503 0.238 0.989
Au 0.533 0.398 0.296
Au 0.053 0.470 0.450
Au 0.022 0.322 0.143
I 0.786 0.636 0.047
I 0.276 0.163 0.554
I 0.278 0.987 0.219
I 0.741 0.977 0.722
I 0.769 0.808 0.391
I 0.248 0.335 0.886
I 0.797 0.113 0.057
I 0.308 0.668 0.553
I 0.277 0.526 0.219
I 0.812 0.475 0.717
I 0.759 0.275 0.381
I 0.278 0.828 0.885
Hg has 4 I at 2.81–2.86 Å; Au has 2 I at 2.59–2.63 Å.

The relaxation of HgAuI3 on the coarser k-mesh, printed by the script:
step   energy/eV  volume/Å³  force/(eV/Å)  pressure/GPa  cycles
   1  -688.41582    730.105        0.3006         1.111      16
   2  -688.44902    744.803        0.3018          0.82      13
   3  -688.50311    756.744        0.0186         0.087      16
   4  -688.50241    762.651        0.0145        -0.091      12
   5  -688.50387    760.916        0.0112         -0.06      16
   6  -688.50447    757.072        0.0159         0.017      13

VASP's OSZICAR for HgAuI3, on the final 5×2×2 k-mesh:
       N       E                     dE             d eps       ncg     rms          rms(c)
DAV:   1    -0.688609319126E+03   -0.68861E+03   -0.63987E+00  4870   0.116E+01    0.559E+00
DAV:   2    -0.688529745616E+03    0.79574E-01   -0.85770E-01  6016   0.107E+01    0.674E+00
DAV:   3    -0.688537677656E+03   -0.79320E-02   -0.11333E-01  6184   0.167E+00    0.640E+00
DAV:   4    -0.688631186751E+03   -0.93509E-01   -0.20190E-01  6256   0.558E+00    0.520E+00
DAV:   5    -0.688620302799E+03    0.10884E-01   -0.96119E-02  5680   0.165E+00    0.482E+00
DAV:   6    -0.688590191220E+03    0.30112E-01   -0.13813E-02  6480   0.101E+00    0.410E+00
DAV:   7    -0.688553067619E+03    0.37124E-01   -0.52290E-02  6696   0.199E+00    0.296E+00
DAV:   8    -0.688550956115E+03    0.21115E-02   -0.84447E-03  6632   0.446E-01    0.259E+00
DAV:   9    -0.688550573808E+03    0.38231E-03   -0.34930E-04  5360   0.128E-01    0.256E+00
DAV:  10    -0.688550384692E+03    0.18912E-03   -0.42727E-05  4304   0.375E-02    0.254E+00
DAV:  11    -0.688549706487E+03    0.67821E-03   -0.25212E-05  3416   0.574E-02    0.249E+00
DAV:  12    -0.688532325643E+03    0.17381E-01   -0.38650E-02  6504   0.204E+00    0.837E-01
DAV:  13    -0.688532639435E+03   -0.31379E-03   -0.14007E-02  6256   0.487E-01    0.461E-01
DAV:  14    -0.688532826308E+03   -0.18687E-03   -0.34749E-04  5480   0.123E-01    0.417E-01
DAV:  15    -0.688532929515E+03   -0.10321E-03   -0.19838E-05  3360   0.526E-02    0.452E-01
DAV:  16    -0.688532884575E+03    0.44940E-04   -0.78352E-05  4656   0.550E-02    0.421E-01
DAV:  17    -0.688532409247E+03    0.47533E-03   -0.83026E-04  5816   0.298E-01    0.178E-01
DAV:  18    -0.688532397659E+03    0.11588E-04   -0.28313E-04  5232   0.757E-02    0.139E-01
DAV:  19    -0.688532343757E+03    0.53902E-04   -0.17681E-04  5520   0.129E-01    0.275E-02
DAV:  20    -0.688532346871E+03   -0.31140E-05   -0.76285E-05  4736   0.453E-02    0.279E-02
DAV:  21    -0.688532347637E+03   -0.76586E-06   -0.31602E-06  2152   0.306E-02
   1 F= -.68853235E+03 E0= -.68853235E+03  d E =-.359826E-42

SrAu2I6, as DFT relaxed it:
P-1; a 7.421, b 8.609, c 11.260, α 87.4, β 73.3, γ 88.4
Sr 2i 0.893 0.179 0.825
Au 1g 0.000 0.500 0.500
Au 2i 0.477 0.277 0.029
Au 1b 0.000 0.000 0.500
I 2i 0.345 0.982 0.343
I 2i 0.743 0.893 0.049
I 2i 0.873 0.137 0.322
I 2i 0.730 0.505 0.715
I 2i 0.764 0.392 0.078
I 2i 0.237 0.356 0.607
Sr has 7 I at 3.30–3.42 Å; Au has 2 or 4 I at 2.57–2.67 Å.

The relaxation of SrAu2I6 on the coarser k-mesh, printed by the script:
step   energy/eV  volume/Å³  force/(eV/Å)  pressure/GPa  cycles
   1  -540.65342    676.839        0.3093         0.952      11
   2  -540.66065    690.459        0.3074         0.679      15
   3  -540.71605     689.29        0.0346        -0.022      13
   4  -540.71858    688.281         0.019        -0.018      13

VASP's OSZICAR for SrAu2I6, on the final 3×3×2 k-mesh:
       N       E                     dE             d eps       ncg     rms          rms(c)
DAV:   1    -0.540911456437E+03   -0.54091E+03   -0.52785E+00  3688   0.243E+01    0.204E+01
DAV:   2    -0.540716495679E+03    0.19496E+00   -0.58496E-01  3968   0.121E+01    0.113E+01
DAV:   3    -0.540730313647E+03   -0.13818E-01   -0.33476E-01  4160   0.315E+00    0.216E+00
DAV:   4    -0.540725085719E+03    0.52279E-02   -0.54918E-02  4096   0.273E+00    0.127E+00
DAV:   5    -0.540725327356E+03   -0.24164E-03   -0.75456E-03  3784   0.920E-01    0.367E-01
DAV:   6    -0.540725235295E+03    0.92061E-04   -0.13560E-03  4192   0.291E-01    0.306E-01
DAV:   7    -0.540725252078E+03   -0.16783E-04   -0.39101E-04  4184   0.132E-01    0.188E-01
DAV:   8    -0.540725248884E+03    0.31945E-05   -0.69457E-05  3792   0.126E-01    0.385E-02
DAV:   9    -0.540725251373E+03   -0.24891E-05   -0.29053E-05  2864   0.371E-02
   1 F= -.54072525E+03 E0= -.54072525E+03  d E =-.117327E-49

SrCuI3, as DFT relaxed it:
Pc; a 11.006, b 7.582, c 8.223, α 90.0, β 90.2, γ 90.0
Sr 2a 0.720 0.680 0.881
Sr 2a 0.228 0.181 0.617
Cu 2a 0.095 0.409 0.233
Cu 2a 0.599 0.088 0.765
I 2a 0.406 0.108 0.300
I 2a 0.901 0.601 0.195
I 2a 0.037 0.093 0.318
I 2a 0.532 0.599 0.184
I 2a 0.723 0.083 0.039
I 2a 0.218 0.583 0.459
Sr has 7 or 8 I at 3.29–3.94 Å; Cu has 4 I at 2.57–2.65 Å.

The relaxation of SrCuI3 on the coarser k-mesh, printed by the script:
step   energy/eV  volume/Å³  force/(eV/Å)  pressure/GPa  cycles
   1  -436.81813     680.72        0.1519         0.197      18
   2   -436.8171    694.417        0.1493        -0.241      14
   3  -436.85461    687.005        0.0224        -0.048      16
   4  -436.85628    686.189         0.012        -0.041      15

VASP's OSZICAR for SrCuI3, on the final 3×3×2 k-mesh:
       N       E                     dE             d eps       ncg     rms          rms(c)
DAV:   1    -0.436891116354E+03   -0.43689E+03   -0.47042E+00  2384   0.791E+00    0.175E+01
DAV:   2    -0.436865889628E+03    0.25227E-01   -0.65776E-01  3560   0.881E+00    0.110E+01
DAV:   3    -0.436907479112E+03   -0.41589E-01   -0.54943E-01  2880   0.855E+00    0.239E+00
DAV:   4    -0.436862692493E+03    0.44787E-01   -0.20432E-01  2912   0.606E+00    0.485E-01
DAV:   5    -0.436867901159E+03   -0.52087E-02   -0.57086E-02  3288   0.815E-01    0.663E-01
DAV:   6    -0.436866703955E+03    0.11972E-02   -0.37985E-03  3408   0.576E-01    0.495E-01
DAV:   7    -0.436866519794E+03    0.18416E-03   -0.10916E-03  3312   0.160E-01    0.285E-01
DAV:   8    -0.436866456932E+03    0.62863E-04   -0.24010E-03  3720   0.419E-01    0.343E-01
DAV:   9    -0.436866491429E+03   -0.34498E-04   -0.45993E-04  2856   0.111E-01    0.227E-01
DAV:  10    -0.436866401605E+03    0.89825E-04   -0.10735E-04  3696   0.984E-02    0.826E-02
DAV:  11    -0.436866378993E+03    0.22612E-04   -0.83962E-05  2848   0.564E-02    0.442E-02
DAV:  12    -0.436866370978E+03    0.80148E-05   -0.83513E-06  1648   0.344E-02    0.104E-02
DAV:  13    -0.436866369678E+03    0.13003E-05   -0.87384E-06  1408   0.173E-02
   1 F= -.43686637E+03 E0= -.43686637E+03  d E =-.521674E-29

SrCuAu2I6, as DFT relaxed it:
P1; a 4.405, b 10.793, c 15.424, α 77.1, β 87.6, γ 89.7
Sr 0.997 0.312 0.176
Sr 0.509 0.664 0.956
Cu 0.023 0.463 0.579
Cu 0.524 0.986 0.993
Au 0.825 0.849 0.452
Au 0.734 0.193 0.496
Au 0.318 0.667 0.482
Au 0.706 0.969 0.826
I 0.491 0.534 0.175
I 0.012 0.437 0.959
I 0.518 0.154 0.342
I 0.577 0.953 0.573
I 0.015 0.779 0.788
I 0.503 0.113 0.122
I 0.035 0.217 0.641
I 0.130 0.778 0.322
I 0.511 0.556 0.640
I 0.886 0.431 0.420
I 0.386 0.159 0.855
I 0.004 0.843 0.047
Sr has 7 I at 3.25–3.64 Å; Cu has 4 I at 2.59–2.76 Å; Au has 2 or 4 I at 2.59–2.71 Å.

The relaxation of SrCuAu2I6 on the coarser k-mesh, printed by the script:
step   energy/eV  volume/Å³  force/(eV/Å)  pressure/GPa  cycles
   1  -562.13805    701.546        0.4476         0.765      12
   2  -562.14016    715.668        0.4403         0.472      14
   3  -562.22307    709.859        0.1121         0.125      16
   4  -562.23057    709.269        0.0417           0.1      18
   5  -562.23181     714.03        0.0357        -0.043      15
   6  -562.23249    714.265        0.0175        -0.002      16

VASP's OSZICAR for SrCuAu2I6, on the final 5×2×2 k-mesh:
       N       E                     dE             d eps       ncg     rms          rms(c)
DAV:   1    -0.563138909849E+03   -0.56314E+03   -0.10390E+01  4848   0.412E+01    0.205E+01
DAV:   2    -0.562283118783E+03    0.85579E+00   -0.51242E+00  4120   0.491E+01    0.113E+01
DAV:   3    -0.562426060644E+03   -0.14294E+00   -0.57668E+00  4760   0.190E+01    0.871E+00
DAV:   4    -0.562192706321E+03    0.23335E+00   -0.13928E+00  4440   0.197E+01    0.207E+00
DAV:   5    -0.562255164580E+03   -0.62458E-01   -0.81611E-01  5376   0.416E+00    0.132E+00
DAV:   6    -0.562245052993E+03    0.10112E-01   -0.11159E-01  5376   0.312E+00    0.784E-01
DAV:   7    -0.562246111758E+03   -0.10588E-02   -0.32491E-02  5672   0.129E+00    0.529E-01
DAV:   8    -0.562245556822E+03    0.55494E-03   -0.11723E-02  4872   0.128E+00    0.304E-01
DAV:   9    -0.562245649298E+03   -0.92476E-04   -0.33735E-03  5400   0.343E-01    0.183E-01
DAV:  10    -0.562245580777E+03    0.68521E-04   -0.52389E-04  4912   0.227E-01    0.106E-01
DAV:  11    -0.562245588221E+03   -0.74438E-05   -0.23493E-04  4960   0.964E-02    0.650E-02
DAV:  12    -0.562245592378E+03   -0.41570E-05   -0.29441E-05  3464   0.469E-02
   1 F= -.56224559E+03 E0= -.56224559E+03  d E =-.422170E-12
